# Phonons of CrF3 in DFT: BeCr2Pt2F12

Calculated with VASP (r²SCAN+rVV10) and phonopy.

## The displacements

| Run | Atom | Displacement (Å) | Energy above the undisplaced cell (meV) | Restoring force over displacement (eV/Å²) | Electronic steps |
| --- | --- | --- | --- | --- | --- |
| 1 | F 1 | −0.0092 −0.0053 −0.0169 | 2.63 | 12.576 | 21 |
| 2 | F 1 | −0.0044 0.0178 0.0080 | 3.71 | 17.881 | 21 |
| 3 | F 1 | 0.0176 0.0051 −0.0080 | 1.43 | 6.266 | 21 |
| 4 | F 13 | −0.0092 −0.0053 −0.0169 | 2.63 | 12.549 | 21 |
| 5 | F 13 | −0.0044 0.0178 0.0080 | 1.37 | 6.040 | 21 |
| 6 | F 13 | 0.0176 0.0051 −0.0080 | 1.38 | 6.054 | 21 |
| 7 | F 49 | −0.0092 −0.0053 −0.0169 | 0.87 | 3.715 | 21 |
| 8 | F 49 | −0.0044 0.0178 0.0080 | 1.32 | 6.331 | 21 |
| 9 | F 49 | 0.0176 0.0051 −0.0080 | 3.81 | 18.403 | 21 |
| 10 | Cr 73 | −0.0092 −0.0053 −0.0169 | 5.65 | 27.385 | 21 |
| 11 | Cr 73 | −0.0044 0.0178 0.0080 | 5.58 | 27.405 | 21 |
| 12 | Cr 73 | 0.0176 0.0051 −0.0080 | 5.53 | 27.366 | 21 |
| 13 | Cr 85 | −0.0092 −0.0053 −0.0169 | 5.48 | 27.310 | 21 |
| 14 | Cr 85 | −0.0044 0.0178 0.0080 | 5.66 | 27.389 | 21 |
| 15 | Cr 85 | 0.0176 0.0051 −0.0080 | 5.72 | 27.918 | 21 |
| 16 | F 1 | 0.0092 0.0053 0.0169 | 2.79 | 13.234 | 21 |
| 17 | F 1 | 0.0044 −0.0178 −0.0080 | 3.80 | 18.363 | 21 |
| 18 | F 1 | −0.0176 −0.0051 0.0080 | 1.34 | 6.321 | 21 |
| 19 | F 13 | 0.0092 0.0053 0.0169 | 2.77 | 13.174 | 21 |
| 20 | F 13 | 0.0044 −0.0178 −0.0080 | 1.30 | 6.098 | 21 |
| 21 | F 13 | −0.0176 −0.0051 0.0080 | 1.29 | 6.095 | 21 |
| 22 | F 49 | 0.0092 0.0053 0.0169 | 0.86 | 3.721 | 21 |
| 23 | F 49 | 0.0044 −0.0178 −0.0080 | 1.44 | 6.292 | 21 |
| 24 | F 49 | −0.0176 −0.0051 0.0080 | 3.71 | 17.899 | 21 |
| 25 | Cr 73 | 0.0092 0.0053 0.0169 | 5.58 | 27.431 | 21 |
| 26 | Cr 73 | 0.0044 −0.0178 −0.0080 | 5.63 | 27.384 | 21 |
| 27 | Cr 73 | −0.0176 −0.0051 0.0080 | 5.66 | 27.349 | 21 |
| 28 | Cr 85 | 0.0092 0.0053 0.0169 | 5.69 | 27.294 | 21 |
| 29 | Cr 85 | 0.0044 −0.0178 −0.0080 | 5.55 | 27.382 | 21 |
| 30 | Cr 85 | −0.0176 −0.0051 0.0080 | 5.74 | 27.904 | 21 |

## The run that the report quotes

```
DAV:  15    -0.898641949535E+03   -0.28431E-02   -0.65026E-03 32520   0.530E-01    0.291E-01
DAV:  16    -0.898641502773E+03    0.44676E-03   -0.12008E-03 33848   0.233E-01    0.127E-01
DAV:  17    -0.898641341419E+03    0.16135E-03   -0.13026E-03 32520   0.241E-01    0.414E-02
DAV:  18    -0.898641296142E+03    0.45277E-04   -0.10619E-04 27664   0.823E-02    0.276E-02
DAV:  19    -0.898641292541E+03    0.36015E-05   -0.47699E-05 22680   0.427E-02    0.139E-02
DAV:  20    -0.898641307240E+03   -0.14699E-04   -0.22900E-05 18104   0.314E-02    0.753E-03
DAV:  21    -0.898641308690E+03   -0.14504E-05   -0.18699E-06 11688   0.926E-03
   1 F= -.89864131E+03 E0= -.89864131E+03  d E =-.109357E-16  mag=    72.0001
```

```
  FREE ENERGIE OF THE ION-ELECTRON SYSTEM (eV)
  ---------------------------------------------------
  free  energy   TOTEN  =      -898.64130869 eV

  energy  without entropy=     -898.64130869  energy(sigma->0) =     -898.64130869
 POSITION                                       TOTAL-FORCE (eV/Angst)
 -----------------------------------------------------------------------------------
      4.15773      1.39689    -12.16993         0.052919      0.031168      0.005236
     -3.10073      2.79378     -7.74450        -0.005623     -0.013922     -0.004740
     -0.68124      6.98445     -7.74450        -0.004442     -0.002955     -0.001920
      6.57721      8.38134     -3.31907        -0.002110      0.001358     -0.000871
     -0.68124      9.77823      1.10636        -0.001638      0.001271      0.001029
      4.15773      4.19067     -3.31907        -0.004898     -0.001946      0.000757
      6.57721      2.79378     -7.74450        -0.002364      0.001226     -0.002850
     -0.68124      4.19067     -3.31907        -0.002424      0.000033     -0.000235
      1.73824      8.38134     -3.31907        -0.002965     -0.002656     -0.000623
      4.15773      6.98445     -7.74450        -0.000560     -0.002486     -0.002679
     -3.10073      8.38134     -3.31907        -0.006240      0.001781      0.000431
      1.73824      2.79378     -7.74450        -0.006902      0.004977      0.010747
      5.70809      1.50536     -9.95722         0.028522      0.010876     -0.010013
     -1.55036      2.90225     -5.53179        -0.002828     -0.002367     -0.001064
      0.86912      7.09292     -5.53179        -0.001113     -0.005139      0.001683
      3.28861      5.69603     -9.95722         0.002542      0.000611      0.001206
     -3.96985      7.09292     -5.53179        -0.003126     -0.001520     -0.001534
      0.86912      1.50536     -9.95722        -0.014251     -0.002411     -0.004102
      8.12758      2.90225     -5.53179        -0.002746     -0.002295     -0.002733
      0.86912      4.29914     -1.10636         0.006566     -0.008347      0.010835
      3.28861      8.48981     -1.10636        -0.001602     -0.004750      0.001755
      5.70809      7.09292     -5.53179        -0.000782     -0.001511     -0.000176
     -1.55036      8.48981     -1.10636        -0.004044     -0.001596     -0.002545
      3.28861      2.90225     -5.53179        -0.001594     -0.003189      0.001224
     -0.86912      4.08220      1.10636         0.032319      0.015125     -0.009175
      1.55036      8.27287      1.10636         0.002791      0.001163      0.001493
      6.38933      2.68531     -3.31907        -0.000041      0.001512     -0.000003
     -3.28861      8.27287      1.10636         0.002844      0.004127     -0.000361
      1.55036      2.68531     -3.31907         0.002315      0.003131      0.001019
      3.96985      6.87598     -3.31907        -0.001243      0.002267     -0.001503
     -3.28861      2.68531     -3.31907         0.000784      0.003346     -0.002903
     -0.86912      6.87598     -3.31907         0.002287      0.001579      0.001551
      3.96985      1.28842     -7.74450         0.009366     -0.004391      0.011800
     -5.70809      6.87598     -3.31907         0.006124      0.006273      0.000992
     -0.86912      1.28842     -7.74450        -0.010376      0.003903     -0.004267
      1.55036      5.47909     -7.74450        -0.000340      0.002355     -0.000518
     -4.15773      1.39689     -5.53179         0.058250      0.030323      0.006735
     -1.73824      5.58756     -5.53179         0.002071     -0.001053     -0.001969
      3.10073     -0.00000     -9.95722        -0.000804     -0.013149     -0.003418
     -1.73824      8.38134      3.31907         0.005518     -0.003591     -0.002032
      3.10073      2.79378     -1.10636        -0.000366      0.006866      0.010728
      5.52021      6.98445     -1.10636        -0.001446      0.002397      0.001798
     -1.73824      2.79378     -1.10636         0.003623      0.000125     -0.002200
      0.68124      6.98445     -1.10636         0.003557     -0.000744     -0.000660
      5.52021      1.39689     -5.53179         0.002312      0.000688      0.001160
     -4.15773      6.98445     -1.10636         0.003936      0.000261     -0.000201
      0.68124      1.39689     -5.53179         0.001626     -0.000058      0.000698
      3.10073      5.58756     -5.53179         0.003114      0.001915      0.002417
      3.28861      2.68531     -9.95722         0.127471     -0.008178     -0.075391
     -3.96985      4.08220     -5.53179         0.000320      0.002339     -0.000622
     -1.55036      8.27287     -5.53179        -0.004640     -0.001470      0.002578
      5.70809      9.66976     -1.10636        -0.001359      0.003263     -0.001219
      0.86912      1.28842     -1.10636         0.002291      0.008782     -0.000831
      3.28861      5.47909     -1.10636        -0.014865     -0.007919      0.012508
      5.70809      4.08220     -5.53179        -0.000527      0.002799     -0.001324
     -1.55036      5.47909     -1.10636         0.001540      0.004422     -0.001420
      0.86912      9.66976     -1.10636        -0.002395     -0.000656      0.002486
      3.28861      8.27287     -5.53179         0.000266      0.003142     -0.001873
     -1.55036     -0.10847     -5.53179        -0.007338      0.006470     -0.005702
      0.86912      4.08220     -5.53179        -0.004216      0.000994      0.002787
     -3.28861      0.10847     -7.74450         0.152276     -0.012815     -0.090542
     -0.86912      4.29914     -7.74450        -0.003135     -0.005003      0.003015
      1.55036      8.48981     -7.74450         0.003229     -0.003405     -0.000575
     -0.86912      7.09292      1.10636         0.003797     -0.002268     -0.001305
      3.96985      1.50536     -3.31907        -0.002707     -0.002523      0.003222
      6.38933      5.69603     -3.31907        -0.004316      0.000694     -0.005515
     -0.86912      1.50536     -3.31907         0.003018     -0.002636     -0.000753
      1.55036      5.69603     -3.31907        -0.000872     -0.004180      0.002917
      3.96985      9.88670     -3.31907         0.004487     -0.001298     -0.001351
     -3.28861      5.69603     -3.31907         0.002175     -0.002153     -0.000652
      1.55036      0.10847     -7.74450        -0.013419     -0.011535      0.013035
      3.96985      4.29914     -7.74450         0.005178      0.002989     -0.000854
      2.41948      1.39689     -8.85086         0.048413      0.054727     -0.051232
     -4.83897      2.79378     -4.42543        -0.022314      0.005901      0.012347
     -2.41948      6.98445     -4.42543         0.000102     -0.003727     -0.003467
      4.83897      8.38134     -0.00000         0.009242     -0.000021     -0.009727
      0.00000      0.00000      0.00000        -0.022624      0.005843      0.012490
      2.41949      4.19067     -0.00000         0.039930      0.051439     -0.045583
      4.83897      2.79378     -4.42543         0.008907      0.004997     -0.001131
     -2.41948      4.19067      0.00000        -0.005275     -0.011958      0.009568
      0.00000      8.38134      0.00000        -0.004362     -0.000585     -0.002161
      2.41948      6.98445     -4.42543         0.004960      0.002951     -0.008381
     -2.41948     -1.39689     -4.42543        -0.005758     -0.012211      0.009722
      0.00000      2.79378     -4.42543        -0.000225      0.001445      0.005138
     -4.82138      0.00508     -6.64619        -0.494328     -0.145858      0.215041
     -2.41948      4.19067     -6.63815        -0.001425      0.013318      0.004563
     -0.00000      8.38134     -6.63815         0.009357      0.017208     -0.001432
     -2.41948      6.98445      2.21272         0.000168     -0.001300      0.012844
      2.41949      1.39689     -2.21272        -0.001477     -0.010586     -0.005053
      4.83897      5.58756     -2.21272         0.031530     -0.002267     -0.001647
     -2.41948      1.39689     -2.21272        -0.003625     -0.004885     -0.001611
      0.00000      5.58756     -2.21272        -0.012552      0.007709     -0.006538
      2.41948      9.77823     -2.21271        -0.001773      0.011665     -0.012515
     -4.83897      5.58756     -2.21272         0.000144     -0.001346      0.012880
      0.00000      0.00000     -6.63815         0.020910     -0.006191      0.004289
      2.41948      4.19067     -6.63815         0.009296     -0.006704     -0.011020
 -----------------------------------------------------------------------------------
    total drift:                               -0.008126     -0.003289      0.004266
```

## Frequencies at the wave vectors that the supercell holds, in THz

(−0.333, 0.000, 0.333): 2.46 2.54 4.76 5.26 5.76 5.80 6.09 7.05 7.18 7.64 8.11 8.85 9.04 10.09 10.55 13.54 14.02 14.89 15.81 15.90 15.95 16.07 18.76 19.12

(−0.333, 0.500, 0.333): 3.07 4.27 4.40 4.85 5.25 5.88 6.13 6.42 7.06 8.20 8.63 8.71 9.67 11.30 11.48 11.71 12.78 14.21 15.97 16.13 16.22 16.26 19.22 19.71

(0.333, 0.250, 0.167): 3.09 3.67 4.74 4.93 5.32 6.14 6.25 7.10 7.23 7.38 7.92 8.63 9.59 9.88 10.61 13.34 14.11 14.68 15.91 15.99 16.10 16.12 18.91 19.08

(0.000, −0.250, 0.500): 3.68 3.87 4.72 4.82 5.00 6.21 6.54 7.12 7.20 7.37 7.86 8.44 9.94 10.00 10.65 13.41 13.62 14.28 16.04 16.07 16.10 16.20 19.17 19.26

(−0.333, 0.250, −0.167): 3.85 4.03 4.40 4.82 5.48 5.71 6.04 6.25 7.50 7.64 8.62 8.73 9.90 10.13 11.16 12.22 13.96 14.15 16.07 16.08 16.16 16.20 19.20 19.23

(0.000, 0.500, 0.000): 4.19 4.20 4.45 4.46 5.57 5.58 6.14 6.15 7.64 7.64 8.72 8.72 11.01 11.01 11.72 11.73 12.64 12.65 16.19 16.20 16.30 16.31 19.68 19.69

Further known sources of error: the phonons' missing dipole–dipole term.
